# Thermoelectric transport: NaTi3Al3Br4Cl18, polymorph S424

The nominal charges in NaTi3Al3Br4Cl18 are Na +1, Ti +4, Al +3, Br -1 and Cl -1.

Seebeck coefficient from the bands alone at 300 K, by net doping, for S376 with a gap of 5.79 eV, in μV/K (VASP, r²SCAN without spin–orbit coupling; BoltzTraP2; ± is the largest change with a tenth of the k-points left out)
| State | Carriers | 10¹⁸ per cm³ | 10¹⁹ | 10²⁰ | 10¹⁹, with the rate following the density of states |
| --- | --- | --- | --- | --- | --- |
| S376 | holes (too heavy for band transport) | +656 | +457 ± 1 | +256 | +460 |

Flat bands
The holes and the electrons of S424 have a mass over 30, so a band's Seebeck coefficient doesn't apply to them.

No power factor or zT
Neither is given for holes and electrons in S424 and S376, since their scattering wasn't calculated.
